# Carrier masses: Li2Pb3XeO9, polymorph S667

The nominal charges in Li2Pb3XeO9 are Li +1, Pb +4, Xe +4 and O -2.

Band edges (VASP, r²SCAN without spin–orbit coupling; interpolated by BoltzTraP2)
| State | Share that it stands for at 300 K | k-points | Valence top (eV) | Conduction bottom (eV) | Gap (eV) | Fit's miss at held-out points (meV) |
| --- | --- | --- | --- | --- | --- | --- |
| S667 | 1.00 | 100 | 0.417 | 1.095 | 0.678 | 0.6 |

Spins
No Hubbard term is added. The moments were started opposed, as in the lowest of the calculated orders that fit this cell, and the cell ended with 0.0 μB. That state is kept at every temperature.

Effective masses at 300 K and a net doping of 10¹⁷ per cm³, in mₑ (BoltzTraP2; the conductivity mass is the harmonic mean of three perpendicular axes; k and [u v w], a lattice direction within 8°, refer to the cell that was run, which may be oblique and unlike the conventional one, and directions in round brackets are Cartesian in its frame; ± is the largest change with a tenth of the k-points left out)
| State | Carriers | Edge at k | Valleys there, with spin | Band's width (eV) | Conductivity mass | Lightest | Heaviest | Density-of-states mass |
| --- | --- | --- | --- | --- | --- | --- | --- | --- |
| S667 | holes | (0.5, 0.5, 0.5) | 1 | 0.31 | 5.71 ± 0.03 | 3.1 along (0.93, 0.36, 0.02) | over 30 along [−1 0 2] | 3.7 |
| S667 | electrons | (0.5, 0, 0.5) | 1 | 0.08 | over 30 | 11 along [1 0 0] | over 30 along [−1 0 2] | flat |

The undoped crystal, with the gap for atoms at rest as these bands have it
| State | T (K) | Gap (eV) | N_c (per cm³) | N_v (per cm³) | Carriers of each kind (per cm³) |
| --- | --- | --- | --- | --- | --- |
| S667 | 300 | 0.68 | 8.1×10²⁰ | 1.8×10²⁰ | 7.7×10¹⁴ |
| S667 | 600 | 0.68 | 1.7×10²¹ | 4.7×10²⁰ | 1.3×10¹⁸ |
| S667 | 900 | 0.68 | 2.6×10²¹ | 8.0×10²⁰ | 1.8×10¹⁹ |

No mobility from the Boltzmann equation
For holes and electrons: Moments that heat has disordered would scatter the carriers and change their bands, which this calculation leaves out.

Wall time and hardware
VASP, r²SCAN, the density and the bands at 100 k-points, with their fit; 30 atoms; 6008 s on 16 CPUs (AMD EPYC)
BoltzTraP2, four fits of the bands with their transport sums; 30 atoms; 12 s on 4 CPUs (AMD EPYC)
BoltzTraP2, one fit with the sums for the Hall factor; 30 atoms; 23 s on 16 CPUs (AMD EPYC)
